# A search for spin spirals for S473: Mn2Si3S9O

Its self-consistent runs, the preliminary ones and those for corrections included. Energies and band edges depend on the cutoff and k-points, and different programs and functionals share no zero
| Program | Functional | Cutoff (eV) | Cell | Å³/atom | k-points | Energy (eV) | Pressure (GPa) | Largest force (eV/Å) |
| --- | --- | --- | --- | --- | --- | --- | --- | --- |
| Our DFT code | r2scan+rvv10 (spin) | 500 | Mn4Si6O2S18 | 20.716 | 71 | −36897.13918 | −0.069 | 0.2010 |
| Our DFT code | r2scan+rvv10 (spin) | 500 | Mn2Si3O1S9 | 20.716 | 69 | −18448.50220 | −0.038 | 0.3675 |
| Our DFT code | r2scan+rvv10 (spin) | 500 | Mn4Si6O2S18 | 20.716 | 48 | −36897.14400 | 0.004 | 0.0804 |
| Our DFT code | r2scan+rvv10 (spin) | 500 | Mn4Si6O2S18 | 20.716 | 48 | −36897.01992 | −0.011 | 0.3824 |
| Our DFT code | r2scan+rvv10 (spin) | 500 | Mn4Si6O2S18 | 20.716 | 71 | −36897.12299 | −0.059 | 0.1824 |
| Our DFT code | r2scan+rvv10 (spin) | 500 | Mn4Si6O2S18 | 20.716 | 71 | −36897.11702 | 0.004 | 0.2352 |
| Our DFT code | r2scan+rvv10 (spin) | 500 | Mn4Si6O2S18 | 20.716 | 71 | −36897.12306 | −0.059 | 0.1824 |
| Our DFT code | r2scan+rvv10 (spin) | 500 | Mn4Si6O2S18 | 20.716 | 71 | −36897.10843 | 0.006 | 0.2499 |
| Our DFT code | r2scan+rvv10 (spin) | 500 | Mn4Si6O2S18 | 20.716 | 71 | −36897.13910 | −0.069 | 0.2010 |
| Our DFT code | r2scan+rvv10 (spin) | 500 | Mn4Si6O2S18 | 20.716 | 48 | −36897.07145 | −0.008 | 0.3887 |
| Our DFT code | r2scan+rvv10 (spin) | 500 | Mn4Si6O2S18 | 20.716 | 39 | −36897.00438 | −0.038 | 0.3675 |
| Our DFT code | r2scan+rvv10 (spin) | 500 | Mn4Si6O2S18 | 20.716 | 71 | −36897.15106 | 0.025 | 0.0573 |
| Our DFT code | r2scan+rvv10 (spin) | 500 | Mn2Si3O1S9 | 20.716 | 69 | −18448.57553 | 0.024 | 0.0573 |
| Our DFT code | r2scan+rvv10 (spin) | 500 | Mn4Si6O2S18 | 20.716 | 48 | −36897.15102 | 0.026 | 0.0575 |
| Our DFT code | r2scan+rvv10 (spin) | 500 | Mn4Si6O2S18 | 20.716 | 71 | −36897.15106 | 0.024 | 0.0573 |
| Our DFT code | r2scan+rvv10 (spin) | 500 | Mn4Si6O2S18 | 20.716 | 39 | −36897.15106 | 0.024 | 0.0573 |
| Our DFT code | r2scan+rvv10 (non-collinear) | 500 | Mn6Si9O3S27 | 20.716 | 30 | −55345.78590 |  |  |
| Our DFT code | r2scan+rvv10 (spin) | 500 | Mn2Si3O1S9 | 20.716 | 146 | −18448.57553 | 0.024 | 0.0573 |
